# Phonons of AgI in DFT: SrMnAg2I8

Calculated with VASP (r²SCAN+rVV10) and phonopy.

## The displacements

| Run | Atom | Displacement (Å) | Energy above the undisplaced cell (meV) | Restoring force over displacement (eV/Å²) | Electronic steps |
| --- | --- | --- | --- | --- | --- |
| 1 | Ag 1 | −0.0077 0.0134 −0.0126 | 0.58 | 2.419 | 13 |
| 2 | Ag 1 | −0.0126 −0.0073 0.0137 | 0.40 | 2.460 | 13 |
| 3 | I 17 | −0.0077 0.0134 −0.0126 | 0.77 | 4.167 | 13 |
| 4 | I 17 | −0.0126 −0.0073 0.0137 | 0.90 | 4.062 | 13 |
| 5 | Ag 1 | 0.0077 −0.0134 0.0126 | 0.44 | 2.549 | 13 |
| 6 | Ag 1 | 0.0126 0.0073 −0.0137 | 0.57 | 2.382 | 12 |
| 7 | I 17 | 0.0077 −0.0134 0.0126 | 0.90 | 4.073 | 13 |
| 8 | I 17 | 0.0126 0.0073 −0.0137 | 0.76 | 4.193 | 13 |

## The run that the report quotes

```
DAV:   7    -0.697596282203E+03   -0.37290E-04   -0.23075E-04  5104   0.660E-02    0.354E-02
DAV:   8    -0.697596300805E+03   -0.18602E-04   -0.37991E-05  3784   0.180E-02    0.842E-03
DAV:   9    -0.697596305652E+03   -0.48467E-05   -0.13351E-06  1976   0.675E-03    0.754E-03
DAV:  10    -0.697596308974E+03   -0.33225E-05   -0.85709E-07  1800   0.464E-03    0.584E-03
DAV:  11    -0.697596306268E+03    0.27066E-05   -0.10289E-06  1712   0.112E-02    0.212E-03
DAV:  12    -0.697596305297E+03    0.97037E-06   -0.85460E-07  1664   0.370E-03    0.132E-03
DAV:  13    -0.697596305358E+03   -0.60565E-07   -0.37876E-07  1640   0.493E-03
   1 F= -.69759631E+03 E0= -.69759631E+03  d E =-.980713E-82
```

```
  FREE ENERGIE OF THE ION-ELECTRON SYSTEM (eV)
  ---------------------------------------------------
  free  energy   TOTEN  =      -697.59630536 eV

  energy  without entropy=     -697.59630536  energy(sigma->0) =     -697.59630536
 POSITION                                       TOTAL-FORCE (eV/Angst)
 -----------------------------------------------------------------------------------
      2.30825      1.33267      7.51628         0.001028      0.000593      0.034575
     -4.61649      5.33066      7.51628        -0.000475     -0.000197      0.006044
      0.00000      5.33066      7.51628         0.000184     -0.000657      0.005693
     -2.30824      1.33267     -0.01906        -0.000408     -0.000312      0.006044
     -4.61649     -2.66533      7.51628        -0.000381     -0.000220      0.005194
     -4.61649      5.33066     -0.01906         0.000975     -0.000150      0.005155
      0.00000      5.33066     -0.01906        -0.000477      0.000488      0.005693
     -2.30824      1.33267      7.51628         0.000357      0.000920      0.005155
     -0.00000      2.66533      3.74861        -0.002355      0.002978      0.002841
     -2.30825     -1.33267     11.28395        -0.028397     -0.016395      0.016675
     -2.30825      6.66333      3.74861         0.000662      0.000224      0.004630
      2.30825      6.66333      3.74861        -0.000283      0.000912      0.005807
     -0.00000      2.66533     11.28395         0.000525      0.000461      0.004630
     -2.30825     -1.33267      3.74861         0.000637      0.000368      0.005699
     -2.30825      6.66333     -3.78672         0.001402     -0.003529      0.002841
     -4.61649      2.66533      3.74861         0.000649     -0.000701      0.005807
      2.29564      1.32539      4.70543         0.049516      0.028588     -0.063507
     -4.61649      5.33066      4.69172        -0.005922     -0.000090     -0.005499
      0.00000      5.33066      4.69172        -0.000337     -0.000067     -0.005846
      4.61649      5.33066      4.69172        -0.003038     -0.005083     -0.005499
      2.30825      1.33267     12.22706        -0.000193     -0.000111     -0.005511
     -4.61649      5.33066     -2.84362        -0.003187     -0.003889     -0.004958
     -6.92474      1.33267      4.69172        -0.000226     -0.000258     -0.005846
     -2.30824      1.33267      4.69172        -0.004962     -0.000815     -0.004958
     -0.00000      2.66533      0.92405         0.000889     -0.000236     -0.003262
     -2.30825     -1.33267      8.45939        -0.003674     -0.002121      0.001609
     -2.30825      6.66333      0.92405         0.000165     -0.004253     -0.000451
     -4.61649      2.66533      8.45939         0.000017     -0.000090     -0.005639
     -0.00000      2.66533      8.45939        -0.003601      0.002269     -0.000451
      4.61649      2.66533      8.45939         0.000738      0.000426     -0.003764
     -9.23298      2.66533      0.92405         0.000241      0.000888     -0.003262
     -4.61649      2.66533      0.92405        -0.000070      0.000060     -0.005639
 -----------------------------------------------------------------------------------
    total drift:                                0.000330     -0.000415      0.023466
```

## Frequencies at the wave vectors that the supercell holds, in THz

(0.500, 0.000, 0.000): 0.42 0.53 0.76 0.81 2.12 2.61 3.19 3.30 3.35 3.50 3.53 3.73

(−0.375, 0.250, 0.500): 0.59 0.59 0.71 0.71 2.17 2.17 3.32 3.32 3.43 3.43 3.52 3.52

(0.250, 0.500, 0.000): 0.72 0.73 0.79 0.84 2.09 2.59 3.11 3.32 3.43 3.43 3.65 3.68

Further known sources of error: the phonons' missing dipole–dipole term.
